# Self-consistent phonons for F1-1: BaCaPb4Br2O5

Its self-consistent runs, the preliminary ones and those for corrections included. Energies and band edges depend on the cutoff and k-points, and different programs and functionals share no zero. A gap that is reported also takes in k-points off these meshes
| Program | Functional | Cutoff (eV) | Cell | Å³/atom | k-points | Energy (eV) | Band edges on its mesh (eV) | Pressure (GPa) | Largest force (eV/Å) |
| --- | --- | --- | --- | --- | --- | --- | --- | --- | --- |
| Our DFT code | r2scan+rvv10 | 500 | Ba4Ca4Pb16O20Br8 | 23.042 | 6 | −255554.75011 | 6.2523 9.1612 | −0.263 | 0.0553 |
| Our DFT code | r2scan+rvv10 | 500 | Ba4Ca4Pb16O20Br8 | 22.805 | 6 | −255554.76416 | 6.3856 9.2982 | −0.001 | 0.0009 |
| Our DFT code | r2scan+rvv10 | 500 | Ba4Ca4Pb16O20Br8 | 22.805 | 15 | −255554.76477 | 6.3758 9.3050 | −0.001 | 0.0009 |
| Our DFT code | r2scan+rvv10 | 500 | Ba4Ca4Pb16O20Br8 | 22.805 | 2 | −255554.76503 | 6.3219 9.3700 | −0.001 | 0.0042 |
| Our DFT code | r2scan+rvv10 | 500 | Ba8Ca8Pb32O40Br16 | 23.745 | 1 | −511094.68997 | 6.2621 8.1829 | 0.091 | 5.4038 |
| Our DFT code | r2scan+rvv10 | 500 | Ba8Ca8Pb32O40Br16 | 23.745 | 1 | −511096.02614 | 6.1569 8.4819 | −0.290 | 3.5511 |
| Our DFT code | r2scan+rvv10 | 500 | Ba8Ca8Pb32O40Br16 | 23.745 | 1 | −511095.24544 | 6.3127 8.0001 | −0.355 | 8.9693 |
| Our DFT code | r2scan+rvv10 | 500 | Ba8Ca8Pb32O40Br16 | 23.745 | 1 | −511096.06796 | 6.1530 8.2818 | −1.533 | 3.6386 |
| Our DFT code | r2scan+rvv10 | 500 | Ba8Ca8Pb32O40Br16 | 23.745 | 1 | −511097.61425 | 6.1293 8.6414 | −0.353 | 4.4770 |
| Our DFT code | r2scan+rvv10 | 500 | Ba8Ca8Pb32O40Br16 | 23.745 | 1 | −511094.75005 | 6.2521 8.3959 | 0.016 | 3.2646 |
| Our DFT code | r2scan+rvv10 | 500 | Ba8Ca8Pb32O40Br16 | 23.745 | 1 | −511094.81165 | 6.2601 8.1379 | −1.033 | 4.3977 |
| Our DFT code | r2scan+rvv10 | 500 | Ba8Ca8Pb32O40Br16 | 23.745 | 1 | −511094.99875 | 6.1565 8.3563 | −0.891 | 4.4029 |
| Our DFT code | r2scan+rvv10 | 500 | Ba8Ca8Pb32O40Br16 | 23.745 | 1 | −511094.11043 | 6.3426 8.2341 | −0.674 | 3.5717 |
| Our DFT code | r2scan+rvv10 | 500 | Ba8Ca8Pb32O40Br16 | 23.745 | 1 | −511092.67768 | 6.1604 8.1646 | −0.400 | 3.7955 |
| Our DFT code | r2scan+rvv10 | 500 | Ba8Ca8Pb32O40Br16 | 23.745 | 1 | −511095.68892 | 6.1716 8.3803 | −0.435 | 3.6489 |
| Our DFT code | r2scan+rvv10 | 500 | Ba8Ca8Pb32O40Br16 | 23.745 | 1 | −511095.09676 | 6.2297 8.4153 | −0.366 | 6.0012 |
| Our DFT code | r2scan+rvv10 | 500 | Ba8Ca8Pb32O40Br16 | 23.745 | 1 | −511096.22687 | 6.1376 8.1979 | −0.595 | 3.2165 |
| Our DFT code | r2scan+rvv10 | 500 | Ba8Ca8Pb32O40Br16 | 23.745 | 1 | −511094.96676 | 6.1970 8.3281 | −0.344 | 5.3232 |
